# Thermal expansion and heat capacity: YbTi6CoSbAuF36, polymorph F2

The nominal charges in YbTi6CoSbAuF36 are Yb +3, Ti +4, Co +3, Sb +3, Au +3 and F -1.

Thermal expansion and heat capacity of polymorph F2, from harmonic phonons in the learned potential
Polymorph F2's values are those of ordering F2-1 (P1, 46 atoms) alone. It stands for 100% of the weight at 300 K, which is its own and that of any other orderings that weren't calculated and are assigned to it. It is periodic, so disorder among the sites isn't included.
| At 300 K | Value | Error bar | The bar covers |
| --- | --- | --- | --- |
| Volume expansion, first order (10⁻⁶/K) | 46.7 | ±8.2 | supercell, mesh and strain; the two theories |
| Volume expansion, quasi-harmonic over volume (10⁻⁶/K) | 38.7 | ±8.2 | the two theories; the fit's range |
| Grüneisen parameter, αBV/Cv | 0.34 | ±0.06 | supercell, mesh and strain; the two theories |
| Cp (J/(K mol of atoms)) | 20.30 | ±0.05 | supercell, mesh and strain; the expansion's bar |
| Vibrational entropy (J/(K mol of atoms)) | 24.97 | ±0.01 | supercell, mesh and strain |
| Static bulk modulus (GPa) | 16.6 | ±0.1 | supercell, mesh and strain |
| Bulk modulus, quasi-harmonic over volume (GPa) | 19.5 | ±0.6 | the fit's range |
| Cp (J/(g K)) | 0.614 | ±0.002 | supercell, mesh and strain; the expansion's bar |
| Debye temperature of the hot limit, from the mean square frequency (K) | 696 | not calculated | nothing |

Linear expansion of F2 at 300 K, to first order (10⁻⁶/K)
| Run | Along a | Along b | Along c | Least principal value | Middle | Greatest |
| --- | --- | --- | --- | --- | --- | --- |
| Main | 13.7 | 6.5 | 23.2 | 5.3 | 13.0 | 28.4 |
| Repeated with other settings | 12.9 | 6.1 | 25.2 | 3.2 | 15.2 | 30.2 |

Against temperature
| T (K) | Volume expansion, first order (10⁻⁶/K) | Volume expansion, quasi-harmonic over volume (10⁻⁶/K) | Cp, first order (J/(g K)) | Bulk modulus, quasi-harmonic over volume (GPa) |
| --- | --- | --- | --- | --- |
| 100 | 26.8 | 21.9 | 0.315 | 19.1 |
| 200 | 40.9 | 34.1 | 0.514 | 19.3 |
| 300 | 46.7 | 38.7 | 0.614 | 19.5 |
| 400 | 49.4 | 40.4 | 0.667 | 19.8 |
| 600 | 51.7 | 40.8 | 0.717 | 20.3 |
| 900 | 52.9 | 39.2 | 0.747 | 21.0 |

Sources of the error bar on the first-order volume expansion of F2, added in quadrature
| Source | Arithmetic | Change (10⁻⁶/K) |
| --- | --- | --- |
| supercell, mesh and strain | 48.61 − 46.71 | 1.90 |
| the two theories | 38.74 − 46.71 | −7.97 |

Limits and warnings
No bar covers anharmonicity beyond the quasi-harmonic level or the functional's error.
For these phonons DFT's structure of F2 was relaxed afresh in the learned potential, which changed it by 3.1% in volume and up to 0.32 Å in an atom's place. The phonons are those of the result, which can differ from the search's structure too.
With the force constants interpolated between the supercell's own wave vectors, F2 has imaginary modes down to 0.13i THz, which are left out of any sum that meets them. At q = (0, 0, 1/6) in the conventional cell's reciprocal axes, interpolation gives 0.13i THz, and a supercell that holds that wave vector gives 0.20 THz. So that mode is an artefact of the interpolation.
The potential has no spins, so magnetic order, its heat capacity and its coupling to the lattice are left out.
In F2 73% of the rms force at 600 K isn't harmonic, so its values at that temperature and above are rough.
No separate long-range electric term is added to the phonons, so the splitting of longitudinal from transverse optical modes is missing at Γ and rough near it.
Values above room temperature assume that the phase survives.

Wall time and hardware
The relaxation and the phonons at rest, under strain and at each volume, with their tests, in the learned potential, for F2 (46 atoms in the cell): 141 s on one H100 and 20 CPU cores, both shared with up to five other calculations.


The quasi-harmonic bulk modulus rises on warming here, which is suspect. The scan over volume keeps the shape of least static
  energy at each volume, and not that of least free energy. In another structure, where that was tested by freeing all six
  strains, it had left the expansion above 300 K too low. So the quasi-harmonic values are rough, most of all when hot.